# Searches of neighbouring compositions: K2Rb2AgHgAs6S18

DFT here is VASP in r²SCAN+rVV10. “The potential” is a learned interatomic potential.

K3AgHgAs2S8, as DFT relaxed it:
C2; a 9.905, b 7.741, c 10.073, α 90.0, β 99.3, γ 90.0
K 4c 0.709 0.930 0.728
K 2a 0.500 0.423 0.000
Ag 2a 0.500 0.923 0.000
Hg 2b 0.500 0.563 0.500
As 4c 0.755 0.920 0.249
S 4c 0.423 0.752 0.773
S 4c 0.757 0.082 0.434
S 4c 0.446 0.284 0.280
S 4c 0.272 0.090 0.926
K has 8 S at 3.14–3.67 Å; Ag has 4 S at 2.61–2.65 Å; Hg has 2 S at 2.39 Å; As has 4 S at 2.15–2.25 Å.

The relaxation of K3AgHgAs2S8 on the coarser k-mesh, printed by the script:
step   energy/eV  volume/Å³  force/(eV/Å)  pressure/GPa  cycles
   1  -192.62646    380.691        0.2285         0.649       9
   2   -192.6201    373.125        0.2274         1.093      14
   3  -192.65057    381.291         0.155         0.367      14
   4  -192.65787    381.103         0.015         0.061      14

VASP's OSZICAR for K3AgHgAs2S8, on the final 4×4×3 k-mesh:
       N       E                     dE             d eps       ncg     rms          rms(c)
DAV:   1    -0.192664006517E+03   -0.19266E+03   -0.34112E+00  4056   0.121E+01    0.288E+00
DAV:   2    -0.192659748134E+03    0.42584E-02   -0.21227E-01  5120   0.436E+00    0.208E+00
DAV:   3    -0.192661258650E+03   -0.15105E-02   -0.51280E-02  5216   0.191E+00    0.732E-01
DAV:   4    -0.192660567367E+03    0.69128E-03   -0.10537E-02  4880   0.133E+00    0.422E-01
DAV:   5    -0.192660801377E+03   -0.23401E-03   -0.25897E-03  4920   0.230E-01    0.134E-01
DAV:   6    -0.192660617816E+03    0.18356E-03   -0.85761E-04  4688   0.408E-01    0.562E-02
DAV:   7    -0.192660641985E+03   -0.24168E-04   -0.22793E-04  4136   0.785E-02    0.319E-02
DAV:   8    -0.192660649225E+03   -0.72403E-05   -0.10995E-05  2952   0.446E-02    0.590E-03
DAV:   9    -0.192660650076E+03   -0.85077E-06   -0.50324E-06  2304   0.163E-02
   1 F= -.19266065E+03 E0= -.19266065E+03  d E =-.261161E-44

KRbAgHgAs3S7, as DFT relaxed it:
P1; a 5.140, b 6.062, c 12.407, α 103.8, β 100.2, γ 90.8
K 0.156 0.719 0.112
Rb 0.323 0.851 0.468
Ag 0.653 0.634 0.794
Hg 0.134 0.984 0.793
As 0.630 0.271 0.013
As 0.737 0.198 0.286
As 0.920 0.331 0.579
S 0.722 0.836 0.278
S 0.837 0.707 0.631
S 0.877 0.331 0.893
S 0.110 0.331 0.424
S 0.979 0.229 0.149
S 0.474 0.900 0.946
S 0.289 0.292 0.693
Rb has 7 S at 3.21–3.70 Å; K has 6 S at 3.19–3.27 Å; Ag has 4 S at 2.50–2.67 Å; Hg has 4 S at 2.50–2.67 Å; As has 3 S at 2.17–2.33 Å.

The relaxation of KRbAgHgAs3S7 on the coarser k-mesh, printed by the script:
step   energy/eV  volume/Å³  force/(eV/Å)  pressure/GPa  cycles
   1  -196.49623    365.785        0.2156         0.734      12
   2  -196.49541    373.129        0.2144          0.36      13
   3  -196.51831    368.321        0.0514         0.075      19
   4  -196.51847    369.368        0.0323         -0.01      18
   5  -196.51936    368.747        0.0051         0.039      22

VASP's OSZICAR for KRbAgHgAs3S7, on the final 5×4×2 k-mesh:
       N       E                     dE             d eps       ncg     rms          rms(c)
DAV:   1    -0.196583632110E+03   -0.19658E+03   -0.40294E+00  4945   0.163E+01    0.375E+00
DAV:   2    -0.196515057076E+03    0.68575E-01   -0.47169E-01  6736   0.953E+00    0.538E+00
DAV:   3    -0.196520340426E+03   -0.52834E-02   -0.11831E-01  6718   0.148E+00    0.290E+00
DAV:   4    -0.196520918739E+03   -0.57831E-03   -0.16156E-02  7328   0.115E+00    0.233E+00
DAV:   5    -0.196523748774E+03   -0.28300E-02   -0.27600E-02  6039   0.299E+00    0.198E+00
DAV:   6    -0.196521644324E+03    0.21045E-02   -0.11189E-02  6224   0.121E+00    0.141E+00
DAV:   7    -0.196520721174E+03    0.92315E-03   -0.21817E-03  6928   0.507E-01    0.699E-01
DAV:   8    -0.196520622187E+03    0.98987E-04   -0.86848E-04  6864   0.157E-01    0.370E-01
DAV:   9    -0.196520494080E+03    0.12811E-03   -0.11684E-04  5736   0.151E-01    0.261E-01
DAV:  10    -0.196520400481E+03    0.93599E-04   -0.32598E-04  5776   0.193E-01    0.118E-01
DAV:  11    -0.196520404090E+03   -0.36093E-05   -0.11098E-04  5424   0.561E-02    0.402E-02
DAV:  12    -0.196520404538E+03   -0.44782E-06   -0.30447E-06  2728   0.127E-02
   1 F= -.19652040E+03 E0= -.19652040E+03  d E =-.369041E-90

Rb2AgAs3S9, as DFT relaxed it:
P1; a 6.829, b 7.000, c 9.516, α 104.4, β 94.4, γ 110.6
Rb 0.668 0.425 0.975
Rb 0.206 0.452 0.359
Ag 0.727 0.272 0.545
As 0.204 0.059 0.684
As 0.428 0.929 0.204
As 0.217 0.570 0.843
S 0.091 0.944 0.159
S 0.939 0.779 0.297
S 0.380 0.418 0.681
S 0.138 0.387 0.993
S 0.915 0.970 0.489
S 0.637 0.268 0.280
S 0.961 0.615 0.729
S 0.431 0.950 0.580
S 0.481 0.888 0.962
Rb has 8 or 9 S at 3.27–3.91 Å; Ag has 4 S at 2.48–2.80 Å; As has 3 or 4 S at 2.12–2.40 Å; S–S contacts of 2.03–2.06 Å.

The relaxation of Rb2AgAs3S9 on the coarser k-mesh, printed by the script:
step   energy/eV  volume/Å³  force/(eV/Å)  pressure/GPa  cycles
   1  -170.42674    400.407         0.233         0.691      10
   2  -170.43005    408.463        0.2354         0.373      11
   3  -170.45469    406.615        0.0455         0.005      12
   4  -170.45941     405.67        0.0401        -0.024      14
   5  -170.46151    404.969        0.0893        -0.044      21
   6  -170.46381    404.756        0.0463         0.087      16
   7  -170.46454     405.49        0.0106         0.044      15

VASP's OSZICAR for Rb2AgAs3S9, on the final 4×4×3 k-mesh:
       N       E                     dE             d eps       ncg     rms          rms(c)
DAV:   1    -0.170483151783E+03   -0.17048E+03   -0.34280E+00  5624   0.136E+01    0.458E+00
DAV:   2    -0.170465547931E+03    0.17604E-01   -0.26890E-01  7800   0.593E+00    0.197E+00
DAV:   3    -0.170467142438E+03   -0.15945E-02   -0.69595E-02  8008   0.162E+00    0.211E+00
DAV:   4    -0.170468117304E+03   -0.97487E-03   -0.99616E-03  7160   0.504E-01    0.200E+00
DAV:   5    -0.170468269867E+03   -0.15256E-03   -0.19016E-03  7048   0.231E-01    0.103E+00
DAV:   6    -0.170467919900E+03    0.34997E-03   -0.61915E-04  7800   0.312E-01    0.384E-01
DAV:   7    -0.170467867198E+03    0.52703E-04   -0.57602E-04  7800   0.187E-01    0.265E-01
DAV:   8    -0.170467863414E+03    0.37840E-05   -0.62632E-05  5640   0.338E-02    0.682E-02
DAV:   9    -0.170467866125E+03   -0.27115E-05   -0.12619E-05  4416   0.560E-02
   1 F= -.17046787E+03 E0= -.17046787E+03  d E =-.690556E-51

KAsS2, as DFT relaxed it:
Cc; a 7.481, b 10.119, c 12.079, α 90.0, β 108.0, γ 90.0
K 4a 0.508 0.278 0.737
K 4a 0.560 0.022 0.496
As 4a 0.498 0.656 0.829
As 4a 0.553 0.576 0.559
S 4a 0.769 0.015 0.791
S 4a 0.177 0.123 0.022
S 4a 0.712 0.722 0.500
S 4a 0.218 0.053 0.757
K has 7 S at 3.07–3.69 Å; As has 3 S at 2.16–2.33 Å.

The relaxation of KAsS2 on the coarser k-mesh, printed by the script:
step   energy/eV  volume/Å³  force/(eV/Å)  pressure/GPa  cycles
   1  -164.91868    465.694        0.1196        -0.681       9
   2  -164.96416    456.432        0.1231        -0.441      11
   3  -165.01573    444.163         0.067        -0.182      10
   4  -165.03025    433.333        0.0315          0.09      10
   5  -165.03094     434.77        0.0085         0.033      12

VASP's OSZICAR for KAsS2, on the final 4×4×2 k-mesh:
       N       E                     dE             d eps       ncg     rms          rms(c)
DAV:   1    -0.165067572670E+03   -0.16507E+03   -0.40503E+00  3160   0.109E+01    0.220E+00
DAV:   2    -0.165032548182E+03    0.35024E-01   -0.37279E-01  3952   0.499E+00    0.174E+00
DAV:   3    -0.165025799839E+03    0.67483E-02   -0.86485E-02  4104   0.142E+00    0.863E-01
DAV:   4    -0.165026752944E+03   -0.95310E-03   -0.16444E-02  3584   0.794E-01    0.405E-01
DAV:   5    -0.165026711712E+03    0.41231E-04   -0.30255E-03  4384   0.346E-01    0.108E-01
DAV:   6    -0.165026711018E+03    0.69441E-06   -0.52397E-04  3928   0.143E-01    0.561E-02
DAV:   7    -0.165026701541E+03    0.94776E-05   -0.11075E-04  3816   0.634E-02    0.231E-02
DAV:   8    -0.165026693703E+03    0.78379E-05   -0.20805E-05  2976   0.414E-02    0.118E-02
DAV:   9    -0.165026690650E+03    0.30524E-05   -0.81125E-06  2040   0.169E-02
   1 F= -.16502669E+03 E0= -.16502669E+03  d E =-.130762E-24

RbAsS2, as DFT relaxed it:
Cc; a 7.706, b 10.618, c 12.240, α 90.0, β 105.8, γ 90.0
Rb 4a 0.488 0.273 0.264
Rb 4a 0.438 0.021 0.502
As 4a 0.499 0.646 0.171
As 4a 0.445 0.577 0.438
S 4a 0.220 0.013 0.205
S 4a 0.833 0.114 0.984
S 4a 0.290 0.718 0.497
S 4a 0.786 0.048 0.248
Rb has 7 S at 3.20–3.95 Å; As has 3 S at 2.15–2.34 Å.

The relaxation of RbAsS2 on the coarser k-mesh, printed by the script:
step   energy/eV  volume/Å³  force/(eV/Å)  pressure/GPa  cycles
   1  -195.68098    514.126        0.1008        -0.622      13
   2  -195.72181    503.899        0.1053         -0.41      11
   3  -195.77041    490.461        0.0499        -0.189      13
   4  -195.78058    479.812        0.0238         0.082      14
   5  -195.78133    481.513         0.022         0.018      19
   6  -195.78144    481.736        0.0023         0.036      16

VASP's OSZICAR for RbAsS2, on the final 4×4×2 k-mesh:
       N       E                     dE             d eps       ncg     rms          rms(c)
DAV:   1    -0.195861400896E+03   -0.19586E+03   -0.44101E+00  2960   0.105E+01    0.600E+00
DAV:   2    -0.195783876431E+03    0.77524E-01   -0.33465E-01  3984   0.301E+00    0.319E+00
DAV:   3    -0.195778830546E+03    0.50459E-02   -0.15351E-01  4000   0.147E+00    0.393E+00
DAV:   4    -0.195786722082E+03   -0.78915E-02   -0.38607E-02  3864   0.656E-01    0.273E+00
DAV:   5    -0.195779175959E+03    0.75461E-02   -0.15296E-02  3856   0.808E-01    0.175E+00
DAV:   6    -0.195779663116E+03   -0.48716E-03   -0.89876E-03  3368   0.309E-01    0.241E-01
DAV:   7    -0.195779645498E+03    0.17618E-04   -0.75816E-04  4608   0.112E-01    0.539E-01
DAV:   8    -0.195779664130E+03   -0.18632E-04   -0.16861E-04  3400   0.446E-02    0.445E-01
DAV:   9    -0.195779661367E+03    0.27625E-05   -0.17233E-05  2624   0.223E-02
   1 F= -.19577966E+03 E0= -.19577966E+03  d E =-.618535E-12

AgHgAsS3, as DFT relaxed it:
Cc; a 6.663, b 11.263, c 7.757, α 90.0, β 115.1, γ 90.0
Ag 4a 0.499 0.518 0.747
Hg 4a 0.521 0.179 0.779
As 4a 0.524 0.850 0.791
S 4a 0.397 0.372 0.941
S 4a 0.471 0.290 0.485
S 4a 0.429 0.993 0.424
Ag has 4 S at 2.50–2.90 Å; Hg has 4 S at 2.45–2.81 Å; As has 3 S at 2.27–2.31 Å.

The relaxation of AgHgAsS3 on the coarser k-mesh, printed by the script:
step   energy/eV  volume/Å³  force/(eV/Å)  pressure/GPa  cycles
   1  -212.78661    275.886        0.1122        -1.355      11
   2  -212.83451    270.396        0.1039        -0.745      14
   3  -212.86462    263.815        0.0602        -0.041      14
   4  -212.86687    263.165        0.0409         0.171      13
   5  -212.86799    263.547        0.0055         0.037      13

VASP's OSZICAR for AgHgAsS3, on the final 5×5×4 k-mesh:
       N       E                     dE             d eps       ncg     rms          rms(c)
DAV:   1    -0.212869371493E+03   -0.21287E+03   -0.30119E+00  7568   0.136E+01    0.255E+00
DAV:   2    -0.212870590581E+03   -0.12191E-02   -0.18748E-01  9768   0.376E+00    0.186E+00
DAV:   3    -0.212870629543E+03   -0.38962E-04   -0.29817E-02  9024   0.128E+00    0.594E-01
DAV:   4    -0.212870313279E+03    0.31626E-03   -0.44940E-03  8552   0.679E-01    0.384E-01
DAV:   5    -0.212870358246E+03   -0.44966E-04   -0.88876E-04  9448   0.150E-01    0.134E-01
DAV:   6    -0.212870276891E+03    0.81354E-04   -0.22041E-04  8720   0.161E-01    0.237E-02
DAV:   7    -0.212870282404E+03   -0.55122E-05   -0.41266E-05  7496   0.418E-02    0.215E-02
DAV:   8    -0.212870284207E+03   -0.18032E-05   -0.25833E-06  3960   0.150E-02
   1 F= -.21287028E+03 E0= -.21287028E+03  d E =-.328492-106

RbAg2As3S6, as DFT relaxed it:
P21/c; a 9.569, b 7.390, c 18.979, α 90.0, β 120.0, γ 90.0
Rb 4e 0.159 0.676 0.666
Ag 4e 0.450 0.963 0.416
Ag 4e 0.346 0.988 0.001
As 4e 0.951 0.352 0.147
As 4e 0.655 0.872 0.223
As 4e 0.209 0.118 0.580
S 4e 0.459 0.745 0.609
S 4e 0.134 0.299 0.764
S 4e 0.403 0.220 0.188
S 4e 0.743 0.805 0.518
S 4e 0.736 0.205 0.129
S 4e 0.014 0.706 0.451
Rb has 9 S at 3.42–3.77 Å; Ag has 3 S at 2.45–2.74 Å; As has 3 S at 2.20–2.32 Å.

The relaxation of RbAg2As3S6 on the coarser k-mesh, printed by the script:
step   energy/eV  volume/Å³  force/(eV/Å)  pressure/GPa  cycles
   1  -591.66872    1228.42        0.1414        -0.934      12
   2  -591.81109   1204.008        0.1453        -0.611      16
   3  -591.92298   1174.967          0.05        -0.161      15
   4  -591.93451   1162.169        0.0207         0.058      17

VASP's OSZICAR for RbAg2As3S6, on the final 3×3×2 k-mesh:
       N       E                     dE             d eps       ncg     rms          rms(c)
DAV:   1    -0.592507929709E+03   -0.59251E+03   -0.16287E+01  7456   0.202E+01    0.232E+01
DAV:   2    -0.591926362191E+03    0.58157E+00   -0.29409E+00  7280   0.124E+01    0.453E+00
DAV:   3    -0.591954741395E+03   -0.28379E-01   -0.12949E+00  9480   0.407E+00    0.106E+01
DAV:   4    -0.591964132104E+03   -0.93907E-02   -0.28018E-01  8288   0.393E+00    0.261E+00
DAV:   5    -0.591954245884E+03    0.98862E-02   -0.45135E-02  7568   0.124E+00    0.768E+00
DAV:   6    -0.591951615747E+03    0.26301E-02   -0.21217E-02  8808   0.559E-01    0.422E+00
DAV:   7    -0.591950467544E+03    0.11482E-02   -0.10874E-02  8704   0.465E-01    0.121E-01
DAV:   8    -0.591950787359E+03   -0.31982E-03   -0.15428E-03  7872   0.187E-01    0.494E-01
DAV:   9    -0.591950777815E+03    0.95440E-05   -0.23211E-04  6408   0.830E-02    0.815E-01
DAV:  10    -0.591950660026E+03    0.11779E-03   -0.24972E-04  6328   0.933E-02    0.174E-01
DAV:  11    -0.591950666924E+03   -0.68989E-05   -0.18499E-04  5584   0.450E-02    0.530E-02
DAV:  12    -0.591950668724E+03   -0.17991E-05   -0.96227E-06  2832   0.153E-02
   1 F= -.59195067E+03 E0= -.59195067E+03  d E =-.239715E-17

Rb2AgAs3S6, as DFT relaxed it:
P21/c; a 12.413, b 7.499, c 17.629, α 90.0, β 129.7, γ 90.0
Rb 4e 0.576 0.402 0.229
Rb 4e 0.772 0.875 0.608
Ag 4e 0.525 0.482 0.419
As 4e 0.216 0.589 0.343
As 4e 0.157 0.463 0.128
As 4e 0.109 0.848 0.988
S 4e 0.052 0.738 0.340
S 4e 0.589 0.248 0.556
S 4e 0.115 0.706 0.190
S 4e 0.334 0.326 0.260
S 4e 0.269 0.619 0.083
S 4e 0.751 0.576 0.460
Rb has 7 or 8 S at 3.32–3.64 Å; Ag has 4 S at 2.51–2.66 Å; As has 3 S at 2.18–2.35 Å.

The relaxation of Rb2AgAs3S6 on the coarser k-mesh, printed by the script:
step   energy/eV  volume/Å³  force/(eV/Å)  pressure/GPa  cycles
   1   -589.9706   1347.913         0.148        -1.024      18
   2  -590.11822    1321.13        0.1435          -0.7      17
   3  -590.23038   1300.497        0.1005        -0.499      15
   4  -590.30423   1270.855        0.0517        -0.102      18
   5  -590.31136   1262.948        0.0149         0.014      17

VASP's OSZICAR for Rb2AgAs3S6, on the final 3×2×2 k-mesh:
       N       E                     dE             d eps       ncg     rms          rms(c)
DAV:   1    -0.590354864165E+03   -0.59035E+03   -0.12712E+01  5824   0.150E+01    0.497E+00
DAV:   2    -0.590258343980E+03    0.96520E-01   -0.12775E+00  7192   0.800E+00    0.205E+01
DAV:   3    -0.590274726982E+03   -0.16383E-01   -0.22245E-01  7148   0.111E+00    0.199E+01
DAV:   4    -0.590312029415E+03   -0.37302E-01   -0.86379E-02  8192   0.263E+00    0.184E+01
DAV:   5    -0.590346719079E+03   -0.34690E-01   -0.10005E-01  8516   0.114E+00    0.161E+01
DAV:   6    -0.590333450863E+03    0.13268E-01   -0.37345E-02  7256   0.517E-01    0.866E+00
DAV:   7    -0.590476933092E+03   -0.14348E+00   -0.18648E-01  6946   0.381E+00    0.843E+00
DAV:   8    -0.590536274844E+03   -0.59342E-01   -0.13152E-01  7120   0.993E-01    0.825E+00
DAV:   9    -0.590527464035E+03    0.88108E-02   -0.38213E-03  8078   0.176E-01    0.815E+00
DAV:  10    -0.590525054267E+03    0.24098E-02   -0.48605E-04  7728   0.580E-02    0.817E+00
DAV:  11    -0.590512112021E+03    0.12942E-01   -0.10237E-03  7084   0.227E-01    0.935E+00
DAV:  12    -0.590528015577E+03   -0.15904E-01   -0.72615E-04  6280   0.281E-01    0.985E+00
DAV:  13    -0.590472362790E+03    0.55653E-01   -0.76950E-03  6720   0.963E-01    0.889E+00
DAV:  14    -0.590415832729E+03    0.56530E-01   -0.34971E-02  7336   0.109E+00    0.737E+00
DAV:  15    -0.590408628075E+03    0.72047E-02   -0.97548E-03  6232   0.231E-01    0.700E+00
DAV:  16    -0.590398968343E+03    0.96597E-02   -0.11208E-03  6088   0.248E-01    0.651E+00
DAV:  17    -0.590322556067E+03    0.76412E-01   -0.50878E-02  7160   0.205E+00    0.438E+00
DAV:  18    -0.590277582070E+03    0.44974E-01   -0.13709E-01  7768   0.209E+00    0.189E+00
DAV:  19    -0.590270359490E+03    0.72226E-02   -0.33404E-02  7568   0.769E-01    0.120E+00
DAV:  20    -0.590266451457E+03    0.39080E-02   -0.62716E-03  6840   0.533E-01    0.972E-01
DAV:  21    -0.590264799015E+03    0.16524E-02   -0.66200E-03  6688   0.341E-01    0.668E-01
DAV:  22    -0.590264445638E+03    0.35338E-03   -0.54281E-04  6728   0.133E-01    0.354E-01
DAV:  23    -0.590264247902E+03    0.19774E-03   -0.24797E-04  4880   0.744E-02    0.277E-01
DAV:  24    -0.590263820835E+03    0.42707E-03   -0.79760E-04  6328   0.235E-01    0.448E-01
DAV:  25    -0.590263833662E+03   -0.12827E-04   -0.11404E-03  6328   0.142E-01    0.280E-01
DAV:  26    -0.590263866984E+03   -0.33321E-04   -0.66053E-05  3760   0.498E-02    0.131E-01
DAV:  27    -0.590263868134E+03   -0.11502E-05   -0.26599E-05  3120   0.349E-02
   1 F= -.59026387E+03 E0= -.59026387E+03  d E =-.210611E-21

AgAsS2, as DFT relaxed it:
R-3; a 13.928, b 13.928, c 9.141, α 90.0, β 90.0, γ 120.0
Ag 18f 0.081 0.334 0.655
As 18f 0.045 0.163 0.307
S 18f 0.883 0.043 0.185
S 18f 0.751 0.642 0.498
Ag has 5 S at 2.59–3.06 Å; As has 3 S at 2.23–2.32 Å.

The relaxation of AgAsS2 on the coarser k-mesh, printed by the script:
step   energy/eV  volume/Å³  force/(eV/Å)  pressure/GPa  cycles
   1  -296.41864    544.073        0.0869        -1.304       9
   2  -296.51107    534.574        0.0854         -0.85      11
   3  -296.57764    526.862         0.069        -0.573      10
   4  -296.61928    519.388        0.0522         -0.29      10
   5  -296.63701    511.917        0.0226         0.006      10

VASP's OSZICAR for AgAsS2, on the final 3×3×3 k-mesh:
       N       E                     dE             d eps       ncg     rms          rms(c)
DAV:   1    -0.296691282199E+03   -0.29669E+03   -0.69644E+00  2536   0.124E+01    0.314E+00
DAV:   2    -0.296657076858E+03    0.34205E-01   -0.35138E-01  3120   0.583E+00    0.228E+00
DAV:   3    -0.296660519203E+03   -0.34423E-02   -0.10113E-01  3160   0.131E+00    0.883E-01
DAV:   4    -0.296659734116E+03    0.78509E-03   -0.31062E-02  2896   0.182E+00    0.404E-01
DAV:   5    -0.296658813990E+03    0.92013E-03   -0.60174E-03  2920   0.733E-01    0.810E-02
DAV:   6    -0.296658834515E+03   -0.20525E-04   -0.11065E-03  3280   0.201E-01    0.460E-02
DAV:   7    -0.296658827950E+03    0.65652E-05   -0.86943E-05  2544   0.748E-02    0.161E-02
DAV:   8    -0.296658836401E+03   -0.84514E-05   -0.11550E-05  1280   0.180E-02    0.728E-03
DAV:   9    -0.296658837344E+03   -0.94301E-06   -0.48161E-06  1200   0.229E-02
   1 F= -.29665884E+03 E0= -.29665884E+03  d E =-.715873E-35

AsS, as DFT relaxed it:
P21/c; a 6.603, b 13.776, c 9.755, α 90.0, β 114.2, γ 90.0
As 4e 0.643 0.982 0.882
As 4e 0.434 0.138 0.574
As 4e 0.861 0.125 0.680
As 4e 0.677 0.163 0.961
S 4e 0.357 0.995 0.655
S 4e 0.903 0.977 0.790
S 4e 0.404 0.226 0.758
S 4e 0.950 0.208 0.895
As has 2 S at 2.24–2.26 Å; As–As contacts of 2.59–2.60 Å.

The relaxation of AsS on the coarser k-mesh, printed by the script:
step   energy/eV  volume/Å³  force/(eV/Å)  pressure/GPa  cycles
   1  -358.63512    933.255        0.0991         -0.73      10
   2  -358.74106    914.712        0.1068        -0.626      10
   3  -358.90853    884.031        0.0961        -0.491      11
   4  -359.02913    855.447        0.0933        -0.282      11
   5  -359.10879    827.037        0.0641        -0.042      12
   6  -359.12549    806.467        0.0446          0.13      11
   7  -359.13192     806.07        0.0253         0.093      10
   8  -359.13274    809.538        0.0152         0.013      11

VASP's OSZICAR for AsS, on the final 4×3×2 k-mesh:
       N       E                     dE             d eps       ncg     rms          rms(c)
DAV:   1    -0.359311365558E+03   -0.35931E+03   -0.93010E+00  5992   0.127E+01    0.322E+00
DAV:   2    -0.359301095080E+03    0.10270E-01   -0.26941E-01  7080   0.393E+00    0.236E+00
DAV:   3    -0.359302388581E+03   -0.12935E-02   -0.13862E-01  7128   0.233E+00    0.358E-01
DAV:   4    -0.359300952758E+03    0.14358E-02   -0.44441E-02  6576   0.252E+00    0.216E-01
DAV:   5    -0.359301890089E+03   -0.93733E-03   -0.14871E-02  8536   0.635E-01    0.112E-01
DAV:   6    -0.359302042297E+03   -0.15221E-03   -0.25351E-03  8128   0.376E-01    0.423E-02
DAV:   7    -0.359302038327E+03    0.39695E-05   -0.48766E-04  7840   0.269E-01    0.177E-02
DAV:   8    -0.359302090225E+03   -0.51897E-04   -0.62991E-04  6808   0.841E-02    0.792E-03
DAV:   9    -0.359302091299E+03   -0.10746E-05   -0.10658E-05  3656   0.472E-02
   1 F= -.35930209E+03 E0= -.35930209E+03  d E =-.100689E-12

The lowest of them:
P1; a 6.048, b 6.181, c 16.554, α 97.7, β 96.4, γ 101.1
K 0.752 0.976 0.397
K 0.300 0.727 0.027
K 0.749 0.304 0.979
K 0.291 0.055 0.609
Ag 0.069 0.621 0.277
Ag 0.978 0.409 0.729
As 0.262 0.479 0.455
As 0.432 0.301 0.200
As 0.853 0.023 0.149
As 0.195 0.008 0.857
As 0.617 0.730 0.806
As 0.780 0.552 0.551
S 0.222 0.801 0.420
S 0.105 0.202 0.263
S 0.611 0.454 0.415
S 0.540 0.967 0.216
S 0.909 0.682 0.142
S 0.754 0.790 0.935
S 0.295 0.241 0.071
S 0.139 0.349 0.864
S 0.508 0.064 0.790
S 0.431 0.576 0.591
S 0.944 0.829 0.743
S 0.821 0.230 0.586
K has 7 S at 3.12–3.59 Å; Ag has 3 S at 2.43–2.62 Å; As has 3 S at 2.16–2.36 Å.

The lowest states of the two searches for Rb2AgAs3S6, in the potential:
group  atoms  Å³/atom  meV/atom
P-1       24    26.20       0.0
P1        24    26.51       2.4
P1        24    26.97       2.8
P1        24    26.31       3.6
P1        24    26.66       3.8
P1        24    26.32       9.6
P1        12    27.61      11.7
P1        48    26.54      13.7
P1        24    26.66      13.9
P1        24    27.10      14.3
P1        24    26.26      16.2
P1        24    25.99      16.7

The lowest of them:
P1; a 6.086, b 6.390, c 16.792, α 97.6, β 96.6, γ 101.1
Rb 0.238 0.801 0.985
Rb 0.783 0.226 0.032
Rb 0.776 0.555 0.612
Rb 0.243 0.473 0.405
Ag 0.481 0.918 0.736
Ag 0.538 0.109 0.281
As 0.327 0.522 0.159
As 0.694 0.505 0.859
As 0.117 0.229 0.811
As 0.267 0.057 0.556
As 0.752 0.971 0.461
As 0.903 0.798 0.206
S 0.376 0.190 0.152
S 0.645 0.837 0.865
S 0.253 0.289 0.938
S 0.767 0.738 0.079
S 0.007 0.551 0.794
S 0.316 0.753 0.595
S 0.919 0.079 0.595
S 0.441 0.324 0.748
S 0.702 0.275 0.422
S 0.014 0.476 0.223
S 0.580 0.703 0.269
S 0.100 0.950 0.423
Rb has 7 S at 3.21–3.54 Å; Ag has 3 S at 2.43–2.64 Å; As has 3 S at 2.15–2.36 Å.

The lowest of them:
P1; a 5.963, b 6.087, c 15.953, α 99.2, β 95.9, γ 103.2
K 0.206 0.587 0.921
K 0.072 0.931 0.686
Ag 0.058 0.131 0.043
Ag 0.058 0.012 0.336
Ag 0.264 0.577 0.269
Ag 0.316 0.462 0.555
As 0.609 0.046 0.846
As 0.756 0.606 0.106
As 0.518 0.076 0.165
As 0.777 0.499 0.417
As 0.558 0.978 0.483
As 0.650 0.474 0.742
S 0.110 0.554 0.113
S 0.477 0.086 0.029
S 0.660 0.438 0.883
S 0.882 0.985 0.179
S 0.133 0.447 0.407
S 0.489 0.000 0.348
S 0.654 0.464 0.225
S 0.915 0.883 0.482
S 0.285 0.492 0.709
S 0.610 0.086 0.703
S 0.726 0.362 0.542
S 0.961 0.012 0.879
K has 6 or 7 S at 3.10–3.44 Å; Ag has 3 or 4 S at 2.46–2.73 Å; As has 3 S at 2.17–2.36 Å.

The lowest states of the two searches for KAsS2, in the potential:
group  atoms  Å³/atom  meV/atom
Cc        16    27.08       0.0
Cc        16    27.08       0.0
P1        12    27.01       5.5
P1        12    26.64       6.1
Pna21     16    26.46       8.8
Pna21     16    26.46       8.8
Cc        24    26.52       9.7
P1        16    26.84      10.4
Pc        16    26.55      10.5
Cc         8    26.60      11.5
P1         8    26.71      13.1
Pc        16    27.13      14.1

The lowest of them:
Cc; a 7.454, b 10.168, c 11.988, α 90.0, β 107.5, γ 90.0
K 4a 0.508 0.276 0.739
K 4a 0.562 0.017 0.498
As 4a 0.497 0.654 0.827
As 4a 0.553 0.576 0.559
S 4a 0.768 0.013 0.790
S 4a 0.174 0.121 0.020
S 4a 0.719 0.719 0.501
S 4a 0.216 0.050 0.755
K has 7 S at 3.06–3.77 Å; As has 3 S at 2.15–2.32 Å.

The lowest states of the two searches for RbAsS2, in the potential:
group  atoms  Å³/atom  meV/atom
Cc        16    29.70       0.0
Cc        16    29.70       0.0
P1        24    29.02       6.7
P1         8    29.13       7.8
P1         8    29.14       7.8
P1         8    29.13       8.9
P1         8    29.15       8.9
Pna21     16    28.81       9.1
Pna21     16    28.81       9.1
P1        16    29.05      10.1
P1        16    29.39      10.1
Cc         8    28.88      10.2

The lowest of them:
Cc; a 7.663, b 10.617, c 12.132, α 90.0, β 105.6, γ 90.0
Rb 4a 0.489 0.272 0.262
Rb 4a 0.437 0.017 0.501
As 4a 0.500 0.645 0.172
As 4a 0.445 0.577 0.439
S 4a 0.222 0.012 0.206
S 4a 0.835 0.114 0.985
S 4a 0.286 0.715 0.497
S 4a 0.789 0.047 0.249
Rb has 7 S at 3.18–4.00 Å; As has 3 S at 2.15–2.32 Å.

The lowest states of the two searches for AgHgAsS3, in the potential:
group  atoms  Å³/atom  meV/atom
Cc        12    21.68       0.0
Cc        12    21.67       0.0
P1        24    21.75       4.1
P1        24    21.75       4.1
P1        24    21.74       4.4
P1        12    21.78       4.4
P1        12    21.78       4.4
P1        24    21.74       4.5
P1        24    21.70       4.7
P1        24    21.70       4.7
Pc        24    21.68       5.0
P1        24    21.71       5.1

The lowest of them:
Cc; a 6.614, b 11.265, c 7.693, α 90.0, β 114.8, γ 90.0
Ag 4a 0.953 0.977 0.550
Hg 4a 0.422 0.184 0.007
As 4a 0.435 0.852 0.013
S 4a 0.561 0.371 0.864
S 4a 0.485 0.286 0.316
S 4a 0.523 0.008 0.875
Ag has 4 S at 2.51–2.87 Å; Hg has 4 S at 2.45–2.71 Å; As has 3 S at 2.25–2.29 Å.

The lowest states of the two searches for K3AgHgAs2S8, in the potential:
group  atoms  Å³/atom  meV/atom
C2        15    25.38       0.0
C2        15    25.38       0.0
C2        30    26.00       0.9
C2        15    25.85       1.3
P1        60    25.58       2.8
P1        30    25.58       2.8
P1        60    25.60       3.0
P1        60    25.65       3.6
P1        30    25.59       4.4
P1        60    25.56       5.3
P1        30    25.68       5.8
P1        15    25.81       6.4

The lowest of them:
C2; a 9.923, b 7.716, c 10.087, α 90.0, β 99.7, γ 90.0
K 4c 0.700 0.932 0.723
K 2a 0.500 0.423 0.000
Ag 2a 0.500 0.918 0.000
Hg 2b 0.500 0.537 0.500
As 4c 0.753 0.924 0.249
S 4c 0.419 0.750 0.773
S 4c 0.758 0.083 0.433
S 4c 0.447 0.291 0.282
S 4c 0.272 0.092 0.925
K has 8 S at 3.13–3.72 Å; Ag has 4 S at 2.63–2.64 Å; Hg has 4 S at 2.41–2.89 Å; As has 4 S at 2.15–2.22 Å.

The lowest of them:
P1; a 6.863, b 10.666, c 11.523, α 63.6, β 89.7, γ 78.4
K 0.107 0.658 0.202
K 0.946 0.276 0.740
K 0.644 0.136 0.211
K 0.449 0.770 0.719
Ag 0.731 0.434 0.223
Ag 0.242 0.023 0.168
As 0.643 0.704 0.415
As 0.515 0.245 0.575
As 0.089 0.438 0.968
As 0.144 0.197 0.436
As 0.019 0.742 0.577
As 0.641 0.007 0.914
S 0.301 0.571 0.987
S 0.407 0.313 0.367
S 0.911 0.378 0.428
S 0.597 0.705 0.208
S 0.334 0.449 0.582
S 0.827 0.598 0.678
S 0.460 0.423 0.756
S 0.316 0.292 0.907
S 0.423 0.886 0.059
S 0.873 0.028 0.021
S 0.912 0.814 0.365
S 0.405 0.880 0.401
S 0.102 0.255 0.165
S 0.845 0.956 0.578
S 0.293 0.104 0.651
S 0.967 0.910 0.758
S 0.788 0.801 0.897
S 0.597 0.465 0.016
K has 7 to 9 S at 3.03–3.67 Å; Ag has 3 S at 2.42–2.77 Å; As has 3 S at 2.13–2.40 Å; S–S contacts of 2.06–2.08 Å.

The lowest states of the two searches for Rb2AgAs3S9, in the potential:
group  atoms  Å³/atom  meV/atom
P1        15    26.69       0.0
P1        30    25.90       4.3
P1        30    25.89       5.2
P1        30    26.09       5.3
P1        45    25.86       5.4
P1        60    25.87       5.5
P1        15    25.90       5.5
P1        30    26.72       7.0
P1        30    26.56       7.4
P1        15    26.64       7.9
P1        15    27.80       8.3
P1        45    27.16      10.6

The lowest of them:
P1; a 6.699, b 7.107, c 9.558, α 105.8, β 94.3, γ 111.2
Rb 0.651 0.403 0.970
Rb 0.242 0.468 0.357
Ag 0.721 0.281 0.544
As 0.183 0.059 0.679
As 0.444 0.936 0.205
As 0.209 0.572 0.848
S 0.106 0.952 0.165
S 0.952 0.767 0.289
S 0.357 0.412 0.679
S 0.135 0.396 0.998
S 0.894 0.943 0.476
S 0.662 0.273 0.280
S 0.949 0.622 0.744
S 0.425 0.960 0.585
S 0.491 0.883 0.963
Rb has 7 or 9 S at 3.26–3.89 Å (uncounted ones from 3.94); Ag has 4 S at 2.49–2.97 Å; As has 3 or 4 S at 2.11–2.36 Å; S–S contacts of 2.04–2.07 Å.

The lowest states of the two searches for KRbAgHgAs3S7, in the potential:
group  atoms  Å³/atom  meV/atom
P1        14    26.13       0.0
P1        28    26.08       0.1
P1        28    26.06       0.4
P1        14    26.02       0.5
P1        14    26.11       1.9
P1        14    26.11       2.0
P1        14    25.23       2.0
P1        14    25.27       4.1
P1        14    25.32       4.2
P1        14    25.32       4.5
P1        14    25.56       7.6
P1        14    25.17       7.8

The lowest of them:
P1; a 5.188, b 6.027, c 12.286, α 75.8, β 79.3, γ 89.0
K 0.165 0.400 0.886
Rb 0.329 0.615 0.532
Ag 0.660 0.163 0.203
Hg 0.139 0.800 0.210
As 0.628 0.742 0.987
As 0.737 0.090 0.714
As 0.917 0.246 0.421
S 0.728 0.447 0.721
S 0.837 0.922 0.369
S 0.874 0.564 0.107
S 0.106 0.091 0.576
S 0.972 0.925 0.853
S 0.463 0.042 0.055
S 0.285 0.398 0.307
Rb has 7 S at 3.21–3.73 Å; K has 6 S at 3.19–3.28 Å; Ag has 4 S at 2.50–2.70 Å; Hg has 4 S at 2.47–2.66 Å; As has 3 S at 2.17–2.31 Å.
